# A search for non-collinear orders for Eu2Mg: Eu3LuMg

Its self-consistent runs, the preliminary ones and those for corrections included. Energies and band edges depend on the program, functional, cutoff and k-points
| Program | Functional | Cutoff (eV) | Cell | Å³/atom | k-points | Energy (eV) | Pressure (GPa) | Largest force (eV/Å) |
| --- | --- | --- | --- | --- | --- | --- | --- | --- |
| Our DFT code | r2scan+rvv10 (spin) | 420 | Eu2Mg1 | 34.363 | 27 | −19481.58563 | 0.020 | 0.0017 |
| Our DFT code | r2scan+rvv10 (spin) | 420 | Eu2Mg1 | 34.363 | 27 | −19481.27894 | 0.752 | 0.4803 |
| Our DFT code | r2scan+rvv10 (spin) | 420 | Eu4Mg2 | 34.363 | 24 | −38962.66554 | 0.792 | 0.5577 |
| Our DFT code | r2scan+rvv10 (spin) | 420 | Eu4Mg2 | 34.363 | 24 | −38962.57832 | 0.834 | 0.4308 |
| Our DFT code | r2scan+rvv10 (spin) | 420 | Eu4Mg2 | 34.363 | 18 | −38962.62258 | 0.642 | 0.4116 |
| Our DFT code | r2scan+rvv10 (spin) | 420 | Eu4Mg2 | 34.363 | 35 | −38963.01839 | 0.263 | 0.3217 |
| Our DFT code | r2scan+rvv10 (spin) | 420 | Eu4Mg2 | 34.363 | 18 | −38963.13092 | 0.005 | 0.0065 |
| Our DFT code | r2scan+rvv10 (spin) | 420 | Eu4Mg2 | 34.363 | 35 | −38962.88887 | 0.494 | 0.2927 |
| Our DFT code | r2scan+rvv10 (spin) | 420 | Eu8Mg4 | 34.363 | 12 | −77925.23343 | 0.708 | 0.4339 |
| Our DFT code | r2scan+rvv10 (non-collinear) | 420 | Eu8Mg4 | 34.363 | 12 | −77926.28420 |  |  |
| Our DFT code | r2scan+rvv10 (non-collinear) | 420 | Eu6Mg3 | 34.363 | 20 | −58444.70544 |  |  |
| Our DFT code | r2scan+rvv10 (spin) | 500 | Eu2Mg1 | 34.363 | 46 | −19481.59744 | 0.048 | 0.0026 |
| Our DFT code | r2scan+rvv10 (non-collinear) | 500 | Eu8Mg4 | 34.552 | 20 | −77926.36777 | −0.011 | 0.0086 |

Further known sources of error: an incomplete relaxation.
